# Thermoelectric transport: NaZn2AsSe, polymorph S233

The nominal charges in NaZn2AsSe are Na +1, Zn +2, As -3 and Se -2.

Seebeck coefficient from the bands alone at 300 K, by net doping, for S233 with a gap of 1.68 eV, in μV/K (VASP, r²SCAN with spin–orbit coupling; BoltzTraP2; ± is the largest change with a tenth of the k-points left out)
| State | Carriers | 10¹⁸ per cm³ | 10¹⁹ | 10²⁰ | 10¹⁹, with the rate following the density of states |
| --- | --- | --- | --- | --- | --- |
| S233 | holes | +428 | +237 ± 5 | +86 | +168 |
| S233 | electrons | −249 | −92.0 ± 1.4 | −28 | −55 |

No power factor or zT
Neither is given for holes and electrons, since their scattering wasn't calculated.
